# Phonons of Li3P in DFT: Li18ScAlCrGa2FeP12

Calculated with VASP (r²SCAN+rVV10) and phonopy.

## The displacements

| Run | Atom | Displacement (Å) | Energy above the undisplaced cell (meV) | Restoring force over displacement (eV/Å²) | Electronic steps |
| --- | --- | --- | --- | --- | --- |
| 1 | Li 1 | 0.0091 0.0158 0.0081 | 1.70 | 4.308 | 11 |
| 2 | Li 17 | 0.0038 0.0196 0.0000 | 1.41 | 2.527 | 11 |
| 3 | Li 17 | −0.0121 −0.0070 0.0144 | 1.24 | 3.187 | 40 |
| 4 | P 49 | 0.0091 0.0158 0.0081 | 2.24 | 6.747 | 11 |
| 5 | Li 1 | −0.0091 −0.0158 −0.0081 | 1.85 | 4.525 | 11 |
| 6 | Li 17 | −0.0038 −0.0196 0.0000 | 1.39 | 2.150 | 11 |
| 7 | Li 17 | 0.0121 0.0070 −0.0144 | 1.59 | 3.319 | 40 |
| 8 | P 49 | −0.0091 −0.0158 −0.0081 | 2.24 | 6.734 | 11 |

## The run that the report quotes

```
DAV:   5    -0.387543031243E+03    0.79458E-03   -0.61410E-04  3296   0.442E-02    0.569E-02
DAV:   6    -0.387542956843E+03    0.74400E-04   -0.45046E-05  3360   0.313E-02    0.392E-02
DAV:   7    -0.387542771501E+03    0.18534E-03   -0.31660E-06  2520   0.555E-03    0.694E-03
DAV:   8    -0.387542726980E+03    0.44522E-04   -0.97762E-07  2008   0.485E-03    0.295E-03
DAV:   9    -0.387542717499E+03    0.94810E-05   -0.21639E-07  1728   0.242E-03    0.105E-03
DAV:  10    -0.387542727780E+03   -0.10282E-04   -0.65554E-08  1712   0.144E-03    0.221E-04
DAV:  11    -0.387542728283E+03   -0.50218E-06   -0.22507E-08  1680   0.829E-04
   1 F= -.38754273E+03 E0= -.38754273E+03  d E =-.243838E-32
```

```
  FREE ENERGIE OF THE ION-ELECTRON SYSTEM (eV)
  ---------------------------------------------------
  free  energy   TOTEN  =      -387.54272828 eV

  energy  without entropy=     -387.54272828  energy(sigma->0) =     -387.54272828
 POSITION                                       TOTAL-FORCE (eV/Angst)
 -----------------------------------------------------------------------------------
     -0.00000     -0.00000      5.65428         0.000487     -0.031171     -0.001443
      6.33694     10.97590      5.65428        -0.000814     -0.003541     -0.002636
     -2.11231      3.65863      5.65428         0.000191     -0.002066     -0.003397
      2.11231      3.65863      5.65428        -0.027202     -0.020138     -0.000487
      0.00000     -0.00000     13.19332         0.002751      0.003420      0.000799
      0.00000      7.31726      5.65428        -0.001762      0.000319     -0.002692
      4.22463      7.31726      5.65428         0.004485      0.003242     -0.000659
     -4.22462      0.00000      5.65428         0.000733     -0.001817      0.002005
      0.00000      0.00000      1.88476        -0.003306     -0.001570      0.001186
      0.00000      7.31726      9.42380         0.000331      0.003250     -0.002396
      4.22463      7.31726      9.42380        -0.002798     -0.003704      0.001498
      2.11231      3.65863      1.88476         0.000981      0.001729      0.002005
      0.00000     -0.00000      9.42380        -0.003310     -0.002882     -0.001215
      0.00000      7.31726      1.88476         0.001163      0.001847     -0.002344
     -2.11231      3.65863      9.42380        -0.003932     -0.003059      0.001286
      2.11231      3.65863      9.42380         0.002855      0.002848      0.004108
     -0.00000      2.43909      0.63371         0.000719      0.003455      0.015743
     -2.11232     -1.21955      8.17275        -0.006933     -0.004120      0.020054
      4.22462      9.75635      8.17275         0.007031      0.004266      0.017170
     -4.22463      2.43909      8.17275        -0.001055     -0.004121      0.009043
     -0.00000      2.43909      8.17275        -0.001990     -0.001135      0.004118
      4.22462      2.43909      8.17275        -0.006321     -0.002649      0.022110
     -2.11231      6.09772      8.17275         0.006557      0.005267      0.018381
      2.11231      6.09772      8.17275         0.000483     -0.004483      0.010911
      2.11232      1.21955      4.40323        -0.003700     -0.000767      0.007325
      2.11232      8.53681     11.94227        -0.007298     -0.006093      0.017518
      0.00000      4.87818      4.40323         0.002953      0.000601      0.017639
      4.22463      4.87818      4.40323        -0.000202     -0.003816      0.014560
      2.11232      1.21955     11.94227         0.001888      0.005258      0.010506
      2.11232      8.53681      4.40323        -0.008343     -0.002481      0.017853
      0.00000      4.87818     11.94227         0.006215      0.003665      0.022870
     -2.11231      1.21955      4.40323        -0.000809     -0.007532      0.014004
      2.11232      1.21955      6.90533         0.004261     -0.002092     -0.023601
      2.11232      8.53681     14.44437        -0.001023     -0.005276     -0.014769
      0.00000      4.87818      6.90533        -0.002003      0.003512     -0.010341
      4.22463      4.87818      6.90533        -0.006443     -0.004534     -0.016380
     -4.22462     -2.43909      6.90533         0.008204      0.004669     -0.021294
      2.11232      8.53681      6.90533        -0.001895     -0.001924     -0.015078
      6.33694      8.53681      6.90533         0.001039      0.004922     -0.010412
     -2.11231      1.21955      6.90533        -0.008496     -0.008921     -0.021198
     -0.00000      2.43909      3.13581         0.004362     -0.000318     -0.028990
     -2.11232     -1.21955     10.67485        -0.000887     -0.004215     -0.010547
      4.22462      9.75635     10.67485         0.001085      0.003402     -0.015777
      2.11231      6.09772      3.13581        -0.005990     -0.003524     -0.022615
     -0.00000      2.43909     10.67485         0.007145      0.004185     -0.017212
     -2.11232     -1.21955      3.13581        -0.000292     -0.002916     -0.008453
     -2.11231      6.09772     10.67485         0.000188      0.004811     -0.014582
      2.11231      6.09772     10.67485        -0.004515     -0.003499     -0.020721
     -0.00913      2.42327      5.64613         0.062013      0.109699      0.048158
      4.22463      2.43909      5.65428        -0.004626      0.001606      0.000667
     -2.11231      6.09772      5.65428         0.002561     -0.004946      0.000518
      2.11231      6.09772      5.65428        -0.005576     -0.009439      0.000352
      0.00000      2.43909     13.19332        -0.001398     -0.001291     -0.001084
     -2.11231     -1.21954      5.65428        -0.004631     -0.010107      0.000696
      4.22463      9.75635      5.65428         0.002532     -0.004889      0.000536
      2.11231      6.09772     13.19332        -0.005601      0.002201      0.000379
     -4.22463     -2.43909      9.42380         0.002363     -0.000388     -0.002060
      2.11231      8.53681      9.42380         0.000576     -0.000143      0.000634
      0.00000      4.87818      1.88476         0.000570      0.000598      0.002275
     -2.11231      1.21954      9.42380         0.000484      0.001152      0.002219
      2.11231      1.21954      9.42380        -0.001586      0.001461     -0.002871
      2.11231      8.53681      1.88476         0.000984     -0.000859     -0.000296
      0.00000      4.87818      9.42380         0.000205     -0.003730     -0.006552
      4.22463      4.87818      9.42380        -0.003657     -0.001228     -0.007024
 -----------------------------------------------------------------------------------
    total drift:                               -0.001820     -0.001531      0.000995
```

## Frequencies at the wave vectors that the supercell holds, in THz

(0.250, 0.500, 0.000): 2.88 3.98 4.73 5.63 5.68 6.43 6.52 7.37 7.60 7.90 8.10 8.35 9.14 9.24 10.74 10.87 11.03 12.05 12.54 12.91 14.36 14.63 15.37 15.58

(0.500, 0.000, 0.000): 3.33 3.49 4.82 5.10 5.26 6.19 6.32 6.39 7.81 7.88 8.53 8.86 9.97 10.01 10.29 10.62 10.96 11.79 12.22 14.01 14.26 14.48 14.88 15.97

(0.375, −0.250, 0.500): 4.14 4.14 5.06 5.06 5.73 5.73 6.48 6.48 7.47 7.47 8.24 8.24 9.40 9.40 10.62 10.62 11.53 11.53 13.18 13.18 14.57 14.57 15.42 15.42

Further known sources of error: the PAW files or their frozen cores.
